# A search for the first decomposition for F1-1: TaTi4NbVPS16Cl4

Its self-consistent runs, the preliminary ones and those for corrections included. Energies and band edges depend on the program, functional, cutoff and k-points
| Program | Functional | Cutoff (eV) | Cell | Å³/atom | k-points | Energy (eV) | Pressure (GPa) | Largest force (eV/Å) |
| --- | --- | --- | --- | --- | --- | --- | --- | --- |
| VASP | r2scan+rvv10 (spin) | 500 | Ti2Cl8 | 28.034 | 9 | −94.36588 |  | 0.0853 |
| VASP | r2scan+rvv10 | 600 | Ti2Cl8 | 24.655 | 7 | −94.53747 | 0.004 | 0.0139 |
| VASP | r2scan+rvv10 | 600 | Ti2Cl8 | 24.455 | 8 | −94.53882 | 0.025 | 0.0058 |
| VASP | r2scan+rvv10 | 600 | Ti2Cl8 | 24.455 | 32 | −94.53920 | 0.145 | 0.0052 |
| VASP | r2scan+rvv10 (spin) | 500 | Ti3S6 | 21.595 | 6 | −105.08951 |  | 0.1158 |
| VASP | r2scan+rvv10 | 600 | Ti3S6 | 19.352 | 6 | −105.31166 | 0.054 | 0.0377 |
| VASP | r2scan+rvv10 | 600 | Ti3S6 | 19.280 | 7 | −105.28867 | −0.026 | 0.0031 |
| VASP | r2scan+rvv10 | 600 | Ti3S6 | 19.280 | 28 | −105.34750 | −0.013 | 0.0117 |
| VASP | r2scan+rvv10 (spin) | 500 | Ti6S12 | 19.280 | 17 | −210.60104 |  | 0.0158 |
| VASP | r2scan+rvv10 | 500 | Ti3S6 | 19.280 | 18 | −105.29979 |  | 0.0161 |
| VASP | r2scan+rvv10 | 500 | Ti3S6 | 19.280 | 16 | −105.27755 |  | 0.0159 |
| VASP | r2scan+rvv10 | 600 | Ti3S6 | 19.280 | 19 | −105.35066 | −0.008 | 0.0126 |
| VASP | r2scan+rvv10 (spin) | 500 | Nb2S4Cl4 | 23.502 | 10 | −118.75884 |  | 0.1110 |
| VASP | r2scan+rvv10 | 600 | Nb2S4Cl4 | 21.607 | 8 | −118.87833 | 0.073 | 0.0155 |
| VASP | r2scan+rvv10 | 600 | Nb2S4Cl4 | 21.639 | 9 | −118.87896 | 0.003 | 0.0044 |
| VASP | r2scan+rvv10 | 600 | Nb2S4Cl4 | 21.639 | 33 | −118.87903 | 0.102 | 0.0054 |
| VASP | r2scan+rvv10 (spin) | 500 | Nb2V2S10 | 20.405 | 8 | −175.91942 |  | 0.2350 |
| VASP | r2scan+rvv10 (spin) | 600 | Nb2V2S10 | 18.884 | 13 | −176.15457 | −0.007 | 0.0128 |
| VASP | r2scan+rvv10 (spin) | 600 | Nb2V2S10 | 18.889 | 15 | −176.15540 | −0.040 | 0.0085 |
| VASP | r2scan+rvv10 | 500 | Nb2V2S10 | 18.889 | 33 | −175.39947 |  | 1.0681 |
| VASP | r2scan+rvv10 (spin) | 500 | Nb2V2S10 | 18.889 | 33 | −176.08992 |  | 0.0201 |
| VASP | r2scan+rvv10 (spin) | 500 | Nb2V2S10 | 18.889 | 33 | −175.79476 |  | 0.5242 |
| VASP | r2scan+rvv10 (spin) | 500 | Nb4V4S20 | 18.889 | 18 | −352.17067 |  | 0.0441 |
| VASP | r2scan+rvv10 (spin) | 500 | Nb2V2S10 | 18.889 | 36 | −176.08572 |  | 0.0324 |
| VASP | r2scan+rvv10 (spin) | 500 | Nb4V4S20 | 18.889 | 26 | −351.84801 |  | 0.2507 |
| VASP | r2scan+rvv10 (spin) | 500 | Nb2V2S10 | 18.889 | 35 | −176.08555 |  | 0.0503 |
| VASP | r2scan+rvv10 (spin) | 600 | Nb2V2S10 | 18.889 | 59 | −176.15480 | 0.076 | 0.0298 |
| VASP | r2scan+rvv10 (spin) | 500 | Nb2V2S10 | 20.405 | 28 | −175.94203 |  | 0.1855 |
| VASP | r2scan+rvv10 (spin) | 500 | Nb2V2S10 | 20.405 | 28 | −175.63073 |  | 0.4556 |
| VASP | r2scan+rvv10 (spin) | 500 | Nb4V4S20 | 20.405 | 18 | −351.88545 |  | 0.1936 |
| VASP | r2scan+rvv10 (spin) | 500 | Nb2V2S10 | 20.405 | 33 | −175.94177 |  | 0.1840 |
| VASP | r2scan+rvv10 (spin) | 600 | Nb4V4S20 | 18.891 | 8 | −352.28201 | −0.032 | 0.0082 |
| VASP | r2scan+rvv10 (spin) | 600 | Nb4V4S20 | 18.885 | 8 | −352.31243 | −0.002 | 0.0148 |
| VASP | r2scan+rvv10 (spin) | 500 | V2P2S6 | 20.346 | 10 | −103.62378 |  | 0.2263 |
| VASP | r2scan+rvv10 (spin) | 600 | V2P2S6 | 19.805 | 10 | −103.69719 | 0.000 | 0.0061 |
| VASP | r2scan+rvv10 (spin) | 600 | V2P2S6 | 19.805 | 44 | −103.69806 | 0.100 | 0.0073 |
| VASP | r2scan+rvv10 | 500 | V2P2S6 | 19.805 | 17 | −101.45623 |  | 0.7284 |
| VASP | r2scan+rvv10 (spin) | 500 | V2P2S6 | 19.805 | 17 | −103.65686 |  | 0.0087 |
| VASP | r2scan+rvv10 (spin) | 500 | V2P2S6 | 19.805 | 17 | −104.18101 |  | 0.1126 |
| VASP | r2scan+rvv10 (spin) | 500 | V4P4S12 | 19.805 | 14 | −207.72068 |  | 0.5728 |
| VASP | r2scan+rvv10 (spin) | 500 | V2P2S6 | 19.805 | 24 | −103.65678 |  | 0.0090 |
| VASP | r2scan+rvv10 (spin) | 500 | V4P4S12 | 19.805 | 12 | −208.36207 |  | 0.1110 |
| VASP | r2scan+rvv10 (spin) | 500 | V2P2S6 | 19.805 | 22 | −103.65697 |  | 0.0096 |
| VASP | r2scan+rvv10 (spin) | 500 | V4P4S12 | 19.805 | 14 | −208.04092 |  | 0.5466 |
| VASP | r2scan+rvv10 (spin) | 500 | V4P4S12 | 19.805 | 14 | −208.03536 |  | 0.5496 |
| VASP | r2scan+rvv10 (spin) | 600 | V2P2S6 | 19.264 | 10 | −104.25481 | −0.041 | 0.0178 |
| VASP | r2scan+rvv10 (spin) | 600 | V2P2S6 | 19.264 | 33 | −104.25975 | 0.074 | 0.0176 |
| VASP | r2scan+rvv10 (spin) | 500 | Ta2V1S6 | 22.249 | 9 | −174.69123 |  | 0.1592 |
| VASP | r2scan+rvv10 (spin) | 600 | Ta2V1S6 | 19.969 | 20 | −174.85514 | 0.009 | 0.0176 |
| VASP | r2scan+rvv10 (spin) | 600 | Ta2V1S6 | 19.936 | 20 | −174.85519 | 0.003 | 0.0058 |
| VASP | r2scan+rvv10 | 500 | Ta2V1S6 | 19.936 | 50 | −174.31812 |  | 0.5419 |
| VASP | r2scan+rvv10 (spin) | 500 | Ta2V1S6 | 19.936 | 50 | −174.81921 |  | 0.0249 |
| VASP | r2scan+rvv10 (spin) | 500 | Ta4V2S12 | 19.936 | 42 | −349.77271 |  | 0.2941 |
| VASP | r2scan+rvv10 (spin) | 500 | Ta2V1S6 | 19.936 | 51 | −174.81839 |  | 0.0118 |
| VASP | r2scan+rvv10 (spin) | 600 | Ta4V2S12 | 20.052 | 19 | −349.87633 | 0.020 | 0.0161 |
| VASP | r2scan+rvv10 (spin) | 600 | Ta4V2S12 | 20.052 | 76 | −349.87175 | 0.092 | 0.0245 |
| VASP | r2scan+rvv10 (spin) | 500 | Ta2V1S6 | 22.249 | 40 | −174.67750 |  | 0.0907 |
| VASP | r2scan+rvv10 (spin) | 500 | Ta4V2S12 | 22.249 | 32 | −349.52177 |  | 0.1508 |
| VASP | r2scan+rvv10 (spin) | 500 | Ta2V1S6 | 22.249 | 40 | −174.67649 |  | 0.1033 |
| VASP | r2scan+rvv10 (spin) | 500 | Ti4Cl16 | 32.491 | 6 | −188.58104 |  | 0.0439 |
| VASP | r2scan+rvv10 | 600 | Ti4Cl16 | 28.611 | 4 | −188.85049 | −0.005 | 0.0056 |
| VASP | r2scan+rvv10 | 600 | Ti4Cl16 | 28.611 | 15 | −188.84979 | 0.090 | 0.0081 |
| VASP | r2scan+rvv10 (spin) | 500 | Ta1Ti2S6 | 20.943 | 7 | −140.14082 |  | 0.0747 |
| VASP | r2scan+rvv10 (spin) | 600 | Ta1Ti2S6 | 19.368 | 13 | −140.27332 | 0.020 | 0.0014 |
| VASP | r2scan+rvv10 (spin) | 600 | Ta1Ti2S6 | 19.387 | 13 | −140.27343 | −0.000 | 0.0006 |
| VASP | r2scan+rvv10 | 500 | Ta1Ti2S6 | 19.387 | 24 | −140.26951 |  | 0.0340 |
| VASP | r2scan+rvv10 (spin) | 500 | Ta1Ti2S6 | 19.387 | 24 | −140.26952 |  | 0.0343 |
| VASP | r2scan+rvv10 (spin) | 500 | Ta1Ti2S6 | 19.387 | 24 | −140.26952 |  | 0.0336 |
| VASP | r2scan+rvv10 (spin) | 500 | Ta1Ti2S6 | 19.387 | 24 | −140.26952 |  | 0.0344 |
| VASP | r2scan+rvv10 (spin) | 500 | Ta2Ti4S12 | 19.387 | 12 | −280.53829 |  | 0.0341 |
| VASP | r2scan+rvv10 (spin) | 500 | Ta1Ti2S6 | 19.384 | 24 | −140.21348 |  | 0.1468 |
| VASP | r2scan+rvv10 (spin) | 500 | Ta1Ti2S6 | 19.387 | 13 | −140.23850 |  | 0.0026 |
| VASP | r2scan+rvv10 (spin) | 500 | Ta1Ti2S6 | 19.384 | 24 | −140.21165 |  | 0.1339 |
| VASP | r2scan+rvv10 (spin) | 500 | Ta1Ti2S6 | 19.384 | 24 | −140.20504 |  | 0.1584 |
| VASP | r2scan+rvv10 (spin) | 500 | Ta1Ti2S6 | 19.384 | 24 | −140.20532 |  | 0.1411 |
| VASP | r2scan+rvv10 (spin) | 600 | Ta1Ti2S6 | 19.387 | 44 | −140.30569 | −0.044 | 0.0268 |
| VASP | r2scan+rvv10 (spin) | 600 | Ta1Ti2S6 | 19.387 | 44 | −140.30569 | −0.045 | 0.0266 |
| VASP | r2scan+rvv10 (spin) | 500 | Nb6S18 | 19.768 | 6 | −319.65623 |  | 0.2961 |
| VASP | r2scan+rvv10 (spin) | 600 | Nb6S18 | 18.825 | 10 | −319.90106 | 0.011 | 0.0191 |
| VASP | r2scan+rvv10 (spin) | 600 | Nb6S18 | 18.820 | 10 | −319.90089 | 0.010 | 0.0158 |
| VASP | r2scan+rvv10 (spin) | 500 | Nb6S18 | 18.825 | 21 | −319.82843 |  | 0.1094 |
| VASP | r2scan+rvv10 | 500 | Nb6S18 | 18.825 | 21 | −319.82784 |  | 0.1003 |
| VASP | r2scan+rvv10 | 600 | Nb6S18 | 18.825 | 36 | −319.92784 | 0.124 | 0.1146 |
| VASP | r2scan+rvv10 (spin) | 500 | Cl6Ti1V1 | 28.290 | 7 | −79.64186 |  | 0.0710 |
| VASP | r2scan+rvv10 (spin) | 600 | Cl6Ti1V1 | 23.945 | 7 | −79.84119 | −0.006 | 0.0009 |
| VASP | r2scan+rvv10 (spin) | 600 | Cl6Ti1V1 | 23.866 | 7 | −79.84157 | 0.007 | 0.0018 |
| VASP | r2scan+rvv10 (spin) | 600 | Cl6Ti1V1 | 23.866 | 33 | −79.81885 | 0.157 | 0.0266 |
| VASP | r2scan+rvv10 | 500 | Cl6Ti1V1 | 23.866 | 13 | −78.25938 |  | 0.3392 |
| VASP | r2scan+rvv10 (spin) | 500 | Cl6Ti1V1 | 23.866 | 13 | −79.76271 |  | 0.0584 |
| VASP | r2scan+rvv10 (spin) | 500 | Cl6Ti1V1 | 23.866 | 13 | −79.76272 |  | 0.0584 |
| VASP | r2scan+rvv10 (spin) | 500 | Cl12Ti2V2 | 23.866 | 14 | −159.61987 |  | 0.0670 |
| VASP | r2scan+rvv10 (spin) | 500 | Cl12Ti2V2 | 23.866 | 8 | −159.62180 |  | 0.0640 |
| VASP | r2scan+rvv10 (spin) | 600 | Cl12Ti2V2 | 23.866 | 12 | −159.71203 | −0.132 | 0.0612 |
| VASP | r2scan+rvv10 (spin) | 500 | Cl6Ti1V1 | 28.290 | 14 | −79.62563 |  | 0.0601 |
| VASP | r2scan+rvv10 (spin) | 500 | Cl12Ti2V2 | 28.290 | 17 | −159.31275 |  | 0.0179 |
| VASP | r2scan+rvv10 (spin) | 500 | Cl6Ti1V1 | 28.290 | 18 | −79.61534 |  | 0.0318 |
| VASP | r2scan+rvv10 (spin) | 500 | Nb4P8S32 | 26.073 | 5 | −447.73576 |  | 0.1756 |
| VASP | r2scan+rvv10 | 600 | Nb4P8S32 | 24.089 | 3 | −448.13967 | 0.031 | 0.0036 |
| VASP | r2scan+rvv10 | 600 | Nb4P8S32 | 24.089 | 8 | −448.17746 | 0.079 | 0.0077 |
| VASP | r2scan+rvv10 (spin) | 500 | Ti2Nb8S16 | 18.395 | 6 | −400.09445 |  | 0.1200 |
| VASP | r2scan+rvv10 (spin) | 600 | Ti2Nb8S16 | 18.010 | 8 | −400.30458 | 0.006 | 0.0189 |
| VASP | r2scan+rvv10 (spin) | 600 | Ti2Nb8S16 | 18.010 | 8 | −400.30479 | 0.000 | 0.0184 |
| VASP | r2scan+rvv10 | 500 | Ti2Nb8S16 | 18.010 | 10 | −400.15150 |  | 0.0257 |
| VASP | r2scan+rvv10 (spin) | 500 | Ti2Nb8S16 | 18.010 | 10 | −400.15244 |  | 0.0247 |
| VASP | r2scan+rvv10 (spin) | 500 | Ti2Nb8S16 | 18.010 | 10 | −400.15244 |  | 0.0249 |
| VASP | r2scan+rvv10 (spin) | 600 | Ti2Nb8S16 | 18.010 | 21 | −400.29716 | 0.113 | 0.0157 |
| VASP | r2scan+rvv10 (spin) | 500 | Ta1S4Ti1 | 20.605 | 18 | −105.09509 |  | 0.0311 |
| VASP | r2scan+rvv10 | 600 | Ta1S4Ti1 | 19.341 | 22 | −105.13508 | 0.031 | 0.0126 |
| VASP | r2scan+rvv10 (spin) | 500 | Ta1S4Ti1 | 19.341 | 60 | −105.12014 |  | 0.0260 |
| VASP | r2scan+rvv10 | 500 | Ta1S4Ti1 | 19.341 | 60 | −105.12014 |  | 0.0254 |
| VASP | r2scan+rvv10 | 600 | Ta1S4Ti1 | 19.341 | 112 | −105.14750 | 0.142 | 0.0269 |
| VASP | r2scan+rvv10 (spin) | 500 | Ta4S16V4 | 22.064 | 5 | −418.58232 |  | 0.2685 |
| VASP | r2scan+rvv10 (spin) | 600 | Ta4S16V4 | 19.761 | 9 | −419.15818 | −0.003 | 0.0054 |
| VASP | r2scan+rvv10 (spin) | 600 | Ta4S16V4 | 19.733 | 9 | −419.15832 | 0.001 | 0.0052 |
| VASP | r2scan+rvv10 | 500 | Ta4S16V4 | 19.733 | 19 | −417.65671 |  | 0.7222 |
| VASP | r2scan+rvv10 (spin) | 500 | Ta4S16V4 | 19.733 | 19 | −419.06342 |  | 0.0307 |
| VASP | r2scan+rvv10 (spin) | 500 | Ta4S16V4 | 19.733 | 19 | −418.55985 |  | 0.6420 |
| VASP | r2scan+rvv10 (spin) | 500 | Ta4S16V4 | 19.733 | 19 | −419.04744 |  | 0.0245 |
| VASP | r2scan+rvv10 (spin) | 500 | Ta4S16V4 | 19.733 | 19 | −418.55882 |  | 0.6495 |
| VASP | r2scan+rvv10 (spin) | 600 | Ta4S16V4 | 19.368 | 9 | −418.85424 | −0.037 | 0.0306 |
| VASP | r2scan+rvv10 (spin) | 600 | Ta4S16V4 | 19.733 | 28 | −419.15891 | 0.092 | 0.0332 |
| VASP | r2scan+rvv10 (spin) | 600 | Ta4S16V4 | 19.368 | 28 | −418.84732 | 0.057 | 0.0860 |
| VASP | r2scan+rvv10 (spin) | 500 | Ta4S16V4 | 22.064 | 18 | −418.59767 |  | 0.2623 |
| VASP | r2scan+rvv10 (spin) | 500 | Ta4S16V4 | 22.064 | 18 | −417.91360 |  | 0.6633 |
| VASP | r2scan+rvv10 (spin) | 500 | Ta4S16V4 | 22.064 | 18 | −418.58897 |  | 0.2612 |
| VASP | r2scan+rvv10 (spin) | 500 | Ta4S16V4 | 22.064 | 18 | −417.91712 |  | 0.6762 |
